# Thermal expansion and heat capacity: Fr3Pd5, polymorph S33

Fr3Pd5 is treated as an alloy, with no charges.

The potential here is PET-MAD (pet-mad-s v1.6.0), an open one that learned r²SCAN and covers these elements. It has no spin–orbit coupling, and no bar covers that. Fr is given a mass of 223.02, and the heat and damage of radioactive decay are left out.

## Polymorph S33

The structure (P1, 16 atoms) was taken from DFT and relaxed again in PET-MAD, since phonons need a structure at rest in the forces that are used. Its volume went from 35.278 to 37.156 Å³ per atom, a change of 5.3%, and the furthest that an atom moved within the cell was 0.475 Å. The conventional cell is then a = 5.239, b = 10.722 and c = 11.526 Å, with α = 76.2°, β = 82.1° and γ = 71.4°.

The force constants come from moving each of the 16 atoms of the primitive cell by ±0.02 Å along three axes, in a supercell of 160 atoms whose shortest repeat is 18.4 Å. On a mesh of 16×8×8 wave vectors, which avoids Γ, the frequencies reach 7.21 THz and average 2.80 THz. As interpolated, the lowest is imaginary, at 0.02i THz, and the 0.04% of the modes that are imaginary or under 0.1 THz are left out of every sum.

The harmonic modes give the following.

| T (K) | Heat capacity at a fixed cell (J/(K mol of atoms)) | Vibrational entropy (J/(K mol of atoms)) |
| --- | --- | --- |
| 50 | 14.98 | 14.31 |
| 100 | 20.75 | 26.82 |
| 150 | 22.79 | 35.69 |
| 200 | 23.66 | 42.38 |
| 250 | 24.10 | 47.71 |
| 300 | 24.34 | 52.13 |
| 350 | 24.50 | 55.89 |
| 400 | 24.60 | 59.17 |
| 450 | 24.67 | 62.07 |
| 500 | 24.72 | 64.67 |
| 600 | 24.78 | 69.19 |
| 700 | 24.82 | 73.01 |
| 800 | 24.85 | 76.33 |
| 900 | 24.87 | 79.25 |
| 1000 | 24.88 | 81.87 |

As a test, six supercells were drawn from the harmonic phonons' own distribution of displacements, with zero-point motion. This is the rms force that the harmonic constants miss in them, as a share of the whole, at the first of 100, 300 and 600 K where it passes 40%. A large share need not shift an element's mean frequency much.

| T (K) | All atoms of S33 | Pd | Fr |
| --- | --- | --- | --- |
| 300 | 33% | 31% | 45% |
| 600 | 43% | 42% | 52% |

Polymorph S33's thermal expansion couldn't be calculated. To first order, warming to 300 K would strain it by 0.8% in the mean and 3.5% along one direction, and that theory is used only up to 1.7% and 3%. On the 16×8×8 mesh that gives the expansion, which can miss softer modes between its points, its lowest interpolated branch reaches 0.02i THz, and so soft a branch can make the strains from warming far too large. For these phonons DFT's structure of S33 was relaxed afresh in PET-MAD, which changed it by 5.3% in volume and up to 0.47 Å in an atom's place. The phonons are those of the result, which can differ from the search's structure too. With the force constants interpolated between the supercell's own wave vectors, S33 has imaginary modes down to 0.05i THz, which are left out of any sum that meets them. They may be artefacts of that interpolation. In S33 43% of the rms force at 600 K isn't harmonic, so its values at that temperature and above are rough. For Fr in S33 45% of the rms force isn't harmonic at 300 K, so that element's motion is rough from there. Values above room temperature assume that the phase survives. The electrons' heat capacity is left out.
